# Inelastic neutron scattering: Os5Pd3, polymorph S4

Os5Pd3 is treated as an alloy, with no charges.

Inelastic neutron scattering of polymorph S4: peaks of a powder's coherent one-phonon spectrum at 20 K, from the learned potential's phonons, averaged over Q from 2 to 10 1/Å
A peak is a bin, 0.39 meV wide, that stands over three combined standard errors above the dip between it and any higher one. The search starts after the first bin that lies wholly above 0.1 THz, and at most the ten highest are listed.
| Energy (meV) | THz | S (fm² per meV and atom) | Standard error of S over ten batches of directions |
| --- | --- | --- | --- |
| 16.5 | 3.99 | 0.1805 | ±0.0066 |
| 18.8 | 4.55 | 0.1603 | ±0.0051 |
| 19.6 | 4.74 | 0.1539 | ±0.0051 |
| 22.3 | 5.39 | 0.1377 | ±0.0069 |
| 24.2 | 5.86 | 0.1023 | ±0.0039 |
| 26.2 | 6.33 | 0.1353 | ±0.0048 |

Limits and warnings
The bars cover the sampling alone. Incoherent scattering, absorption, scattering by several phonons and the modes' widths are left out, as is which Q and E an instrument can reach.

Wall time and hardware
The phonons, the pair distributions and the neutron spectra together, in the learned potential, for S4 (16 atoms in the cell): 35 s on one H100 and 20 CPU cores, both shared with up to five other calculations.
